# A search for the first reaction for S1: Ta3Al5Te12N2

Its self-consistent runs, the preliminary ones and those for corrections included. Energies and band edges depend on the cutoff and k-points, and different programs and functionals share no zero
| Program | Functional | Cutoff (eV) | Cell | Å³/atom | k-points | Energy (eV) | Pressure (GPa) | Largest force (eV/Å) |
| --- | --- | --- | --- | --- | --- | --- | --- | --- |
| VASP | r2scan+rvv10 (spin) | 500 | Al2N2 | 10.408 | 21 | −38.05245 |  | 0.0016 |
| VASP | r2scan+rvv10 | 600 | Al2N2 | 10.348 | 15 | −38.04971 | 0.057 | 0.0006 |
| VASP | r2scan+rvv10 | 600 | Al2N2 | 10.348 | 56 | −38.05494 | 0.065 | 0.0033 |
| VASP | r2scan+rvv10 (spin) | 500 | Al16Te24 | 34.931 | 3 | −733.38029 |  | 0.0715 |
| VASP | r2scan+rvv10 | 600 | Al16Te24 | 33.431 | 3 | −733.45529 | 0.019 | 0.0060 |
| VASP | r2scan+rvv10 | 600 | Al16Te24 | 33.431 | 8 | −733.56705 | 0.002 | 0.0239 |
| VASP | r2scan+rvv10 (spin) | 500 | Ta4Te12 | 29.323 | 6 | −511.01486 |  | 0.3734 |
| VASP | r2scan+rvv10 | 600 | Ta4Te12 | 27.647 | 6 | −511.23868 | −0.017 | 0.0194 |
| VASP | r2scan+rvv10 | 600 | Ta4Te12 | 27.647 | 26 | −511.19658 | 0.136 | 0.0947 |
| VASP | r2scan+rvv10 (spin) | 500 | Ta4Te12 | 27.647 | 20 | −511.16764 |  | 0.1150 |
| VASP | r2scan+rvv10 | 500 | Ta4Te12 | 27.647 | 20 | −511.16764 |  | 0.1148 |
| VASP | r2scan+rvv10 | 600 | Ta4Te12 | 27.647 | 35 | −511.19339 | 0.135 | 0.0945 |
| VASP | r2scan+rvv10 (spin) | 500 | Ta3Te6 | 28.478 | 9 | −307.29369 |  | 0.1103 |
| VASP | r2scan+rvv10 (spin) | 600 | Ta3Te6 | 26.796 | 13 | −307.39054 | 0.010 | 0.0181 |
| VASP | r2scan+rvv10 (spin) | 600 | Ta3Te6 | 26.796 | 13 | −307.39055 | 0.007 | 0.0176 |
| VASP | r2scan+rvv10 (spin) | 500 | Ta3Te6 | 26.796 | 35 | −307.34752 |  | 0.1143 |
| VASP | r2scan+rvv10 | 500 | Ta3Te6 | 26.796 | 35 | −307.34752 |  | 0.1135 |
| VASP | r2scan+rvv10 | 600 | Ta3Te6 | 26.796 | 64 | −307.36762 | 0.099 | 0.1019 |
| VASP | r2scan+rvv10 | 600 | Ta3Te6 | 26.804 | 64 | −307.37714 | −0.033 | 0.0131 |
| VASP | r2scan+rvv10 (spin) | 500 | Al2Au2Te4 | 31.534 | 8 | −215.85908 |  | 0.0806 |
| VASP | r2scan+rvv10 | 600 | Al2Au2Te4 | 29.855 | 6 | −215.81402 | −0.012 | 0.0053 |
| VASP | r2scan+rvv10 | 600 | Al2Au2Te4 | 29.854 | 6 | −215.81404 | 0.094 | 0.0012 |
| VASP | r2scan+rvv10 | 600 | Al2Au2Te4 | 29.854 | 25 | −215.94417 | −0.110 | 0.0818 |
| VASP | r2scan+rvv10 (spin) | 500 | Ta4Au4Te20 | 30.743 | 4 | −912.27184 |  | 0.3859 |
| VASP | r2scan+rvv10 | 600 | Ta4Au4Te20 | 29.172 | 6 | −912.16751 | 0.054 | 0.0086 |
| VASP | r2scan+rvv10 (spin) | 500 | Ta4Au4Te20 | 29.172 | 12 | −912.25827 |  | 0.1198 |
| VASP | r2scan+rvv10 | 500 | Ta4Au4Te20 | 29.172 | 12 | −912.25827 |  | 0.1204 |
| VASP | r2scan+rvv10 | 600 | Ta4Au4Te20 | 29.172 | 22 | −911.94636 | −0.017 | 0.1219 |
| VASP | r2scan+rvv10 (spin) | 500 | Ta1Au3Te4 | 30.452 | 4 | −301.53455 |  | 0.1182 |
| VASP | r2scan+rvv10 | 600 | Ta1Au3Te4 | 30.082 | 4 | −301.56131 | 0.008 | 0.0007 |
| VASP | r2scan+rvv10 | 600 | Ta1Au3Te4 | 30.082 | 10 | −301.56319 | −0.020 | 0.0115 |
